# A pull to the peak of the stress for S1: TiRe6Si2O18

Its self-consistent runs, the preliminary ones and those for corrections included. Energies and band edges depend on the cutoff and k-points, and different programs and functionals share no zero. A gap that is reported also takes in k-points off these meshes
| Program | Functional | Cutoff (eV) | Cell | Å³/atom | k-points | Energy (eV) | Band edges on its mesh (eV) | Pressure (GPa) | Largest force (eV/Å) |
| --- | --- | --- | --- | --- | --- | --- | --- | --- | --- |
| Our DFT code | r2scan+rvv10 | 500 | Ti1Re6Si2O18 | 9.506 | 18 | −79287.93442 | 14.3819 14.5700 | −0.002 | 0.0096 |
| Our DFT code | r2scan+rvv10 | 500 | Ti1Re6Si2O18 | 9.506 | 35 | −79287.93471 | 14.3817 14.5703 | −0.003 | 0.0083 |
| Our DFT code | r2scan+rvv10 | 500 | Ti1Re6Si2O18 | 9.506 | 25 | −79287.93476 | 14.3625 14.5845 | −0.003 | 0.0084 |
| Our DFT code | r2scan+rvv10 | 500 | Ti1Re6Si2O18 | 9.547 | 20 | −79287.90654 | 14.1018 14.5022 | −1.344 | 0.0011 |
| Our DFT code | r2scan+rvv10 | 500 | Ti1Re6Si2O18 | 9.683 | 20 | −79287.84462 | 13.8541 14.2361 | −5.673 | 0.0010 |
| Our DFT code | r2scan+rvv10 | 500 | Ti1Re6Si2O18 | 9.543 | 20 | −79287.90658 | 14.1100 14.5109 | −1.196 | 0.0014 |
| Our DFT code | r2scan+rvv10 | 500 | Ti1Re6Si2O18 | 9.648 | 20 | −79287.47300 | 13.7502 14.1593 | −4.378 | 0.0050 |
| Our DFT code | r2scan+rvv10 | 500 | Ti1Re6Si2O18 | 9.665 | 20 | −79287.47392 | 13.7207 14.1267 | −4.904 | 0.0050 |
| Our DFT code | r2scan+rvv10 | 500 | Ti1Re6Si2O18 | 9.815 | 20 | −79286.09294 | 13.2365 13.6544 | −8.756 | 0.0020 |
| Our DFT code | r2scan+rvv10 | 500 | Ti1Re6Si2O18 | 9.853 | 20 | −79286.09763 | 13.1723 13.5817 | −9.871 | 0.0099 |
| Our DFT code | r2scan+rvv10 | 500 | Ti1Re6Si2O18 | 10.030 | 20 | −79283.84728 | 12.6721 13.0826 | −13.416 | 0.0047 |
| Our DFT code | r2scan+rvv10 | 500 | Ti1Re6Si2O18 | 10.074 | 20 | −79283.85325 | 12.6055 13.0020 | −14.515 | 0.0074 |
| Our DFT code | r2scan+rvv10 | 500 | Ti1Re6Si2O18 | 10.285 | 20 | −79280.83145 | 12.2484 12.4652 | −17.597 | 0.0040 |
| Our DFT code | r2scan+rvv10 | 500 | Ti1Re6Si2O18 | 10.331 | 20 | −79280.83744 | 12.1677 12.3847 | −18.581 | 0.0005 |
| Our DFT code | r2scan+rvv10 | 500 | Ti1Re6Si2O18 | 10.581 | 20 | −79277.21795 | 11.8357 11.8448 | −20.131 | 0.0058 |
| Our DFT code | r2scan+rvv10 | 500 | Ti1Re6Si2O18 | 10.581 | 44 | −79277.21806 | 11.8356 11.8449 | −20.131 | 0.0055 |
| Our DFT code | r2scan+rvv10 | 500 | Ti1Re6Si2O18 | 10.634 | 44 | −79277.22600 | 11.7463 11.7534 | −21.064 | 0.0033 |
| Our DFT code | r2scan+rvv10 | 500 | Ti1Re6Si2O18 | 10.935 | 44 | −79273.90858 |  | −7.079 | 0.0032 |
| Our DFT code | r2scan+rvv10 | 500 | Ti1Re6Si2O18 | 11.242 | 44 | −79274.19454 |  | −8.454 | 0.0081 |
| Our DFT code | r2scan+rvv10 | 500 | Ti1Re6Si2O18 | 11.398 | 44 | −79274.23339 |  | −9.225 | 0.0075 |
| Our DFT code | r2scan+rvv10 | 500 | Ti1Re6Si2O18 | 11.413 | 44 | −79274.23353 |  | −9.430 | 0.0088 |
| Our DFT code | r2scan+rvv10 | 500 | Ti1Re6Si2O18 | 10.483 | 20 | −79279.08853 | 11.9450 12.0509 | −20.333 | 0.0012 |
| Our DFT code | r2scan+rvv10 | 500 | Ti1Re6Si2O18 | 10.785 | 44 | −79275.36546 |  | −17.768 | 0.0088 |
| Our DFT code | r2scan+rvv10 | 500 | Ti1Re6Si2O18 | 10.871 | 44 | −79275.38735 |  | −17.975 | 0.0010 |
| Our DFT code | r2scan+rvv10 | 500 | Ti1Re6Si2O18 | 10.910 | 44 | −79275.38954 |  | −17.954 | 0.0007 |
| Our DFT code | r2scan+rvv10 | 500 | Ti1Re6Si2O18 | 10.559 | 20 | −79278.16767 | 11.8419 11.8949 | −20.871 | 0.0006 |
| Our DFT code | r2scan+rvv10 | 500 | Ti1Re6Si2O18 | 10.559 | 44 | −79278.16760 | 11.8525 11.8797 | −20.870 | 0.0025 |
| Our DFT code | r2scan+rvv10 | 500 | Ti1Re6Si2O18 | 10.772 | 44 | −79276.27859 |  | −21.061 | 0.0023 |
| Our DFT code | r2scan+rvv10 | 500 | Ti1Re6Si2O18 | 10.746 | 44 | −79276.28037 |  | −20.691 | 0.0051 |
